# A pull to the peak of the stress for S1: SrVPo3

Its self-consistent runs, the preliminary ones and those for corrections included. Energies and band edges depend on the program, functional, cutoff and k-points
| Program | Functional | Cutoff (eV) | Cell | Å³/atom | k-points | Energy (eV) | Pressure (GPa) | Largest force (eV/Å) |
| --- | --- | --- | --- | --- | --- | --- | --- | --- |
| Our DFT code | r2scan+rvv10 (spin) | 500 | Sr4V4Po12 | 33.381 | 10 | −228717.45901 | −0.151 | 0.3401 |
| Our DFT code | r2scan+rvv10 (spin) | 500 | Sr4V4Po12 | 33.185 | 38 | −228717.55070 | −0.982 | 0.0054 |
| Our DFT code | r2scan+rvv10 (spin) | 500 | Sr4V4Po12 | 33.185 | 38 | −228717.54943 | 0.013 | 0.0054 |
| Our DFT code | r2scan+rvv10 (spin) | 500 | Sr4V4Po12 | 33.189 | 74 | −228717.54862 | 0.002 | 0.0053 |
| Our DFT code | r2scan+rvv10 (spin) | 500 | Sr4V4Po12 | 33.333 | 61 | −228717.53753 | −0.181 | 0.0018 |
| Our DFT code | r2scan+rvv10 (spin) | 500 | Sr4V4Po12 | 33.667 | 61 | −228717.52603 | −0.510 | 0.0006 |
| Our DFT code | r2scan+rvv10 (spin) | 500 | Sr4V4Po12 | 33.667 | 61 | −228717.53141 | −0.395 | 0.0012 |
| Our DFT code | r2scan+rvv10 (spin) | 500 | Sr4V4Po12 | 33.331 | 61 | −228717.53446 | −0.241 | 0.0011 |
| Our DFT code | r2scan+rvv10 (spin) | 500 | Sr4V4Po12 | 33.331 | 61 | −228717.53526 | −0.195 | 0.0016 |
| Our DFT code | r2scan+rvv10 (spin) | 500 | Sr4V4Po12 | 33.331 | 61 | −228717.52893 | −0.172 | 0.0006 |
| Our DFT code | r2scan+rvv10 (spin) | 500 | Sr4V4Po12 | 33.344 | 61 | −228717.53711 | −0.194 | 0.0021 |
| Our DFT code | r2scan+rvv10 (spin) | 500 | Sr4V4Po12 | 33.342 | 61 | −228717.53731 | −0.194 | 0.0020 |
| Our DFT code | r2scan+rvv10 (spin) | 500 | Sr4V4Po12 | 33.784 | 61 | −228717.38162 | −0.657 | 0.0007 |
| Our DFT code | r2scan+rvv10 (spin) | 500 | Sr4V4Po12 | 33.659 | 61 | −228717.39199 | −0.559 | 0.0019 |
| Our DFT code | r2scan+rvv10 (spin) | 500 | Sr4V4Po12 | 33.671 | 61 | −228717.39534 | −0.504 | 0.0003 |
| Our DFT code | r2scan+rvv10 (spin) | 500 | Sr4V4Po12 | 33.728 | 61 | −228717.39560 | −0.549 | 0.0010 |
| Our DFT code | r2scan+rvv10 (spin) | 500 | Sr4V4Po12 | 34.142 | 61 | −228717.01059 | −0.777 | 0.0006 |
| Our DFT code | r2scan+rvv10 (spin) | 500 | Sr4V4Po12 | 34.271 | 61 | −228717.02419 | −1.010 | 0.0011 |
| Our DFT code | r2scan+rvv10 (spin) | 500 | Sr4V4Po12 | 34.264 | 61 | −228717.02975 | −0.961 | 0.0016 |
| Our DFT code | r2scan+rvv10 (spin) | 500 | Sr4V4Po12 | 34.281 | 61 | −228717.03108 | −0.968 | 0.0013 |
| Our DFT code | r2scan+rvv10 (spin) | 500 | Sr4V4Po12 | 34.770 | 61 | −228716.55709 | −1.209 | 0.0005 |
| Our DFT code | r2scan+rvv10 (spin) | 500 | Sr4V4Po12 | 34.361 | 61 | −228716.56444 | −0.961 | 0.0013 |
| Our DFT code | r2scan+rvv10 (spin) | 500 | Sr4V4Po12 | 34.398 | 61 | −228716.56750 | −0.978 | 0.0006 |
| Our DFT code | r2scan+rvv10 (spin) | 500 | Sr4V4Po12 | 34.372 | 61 | −228716.56775 | −0.961 | 0.0006 |
| Our DFT code | r2scan+rvv10 (spin) | 500 | Sr4V4Po12 | 34.375 | 61 | −228716.11785 | −1.151 | 0.0018 |
| Our DFT code | r2scan+rvv10 (spin) | 500 | Sr4V4Po12 | 34.366 | 61 | −228716.34430 | −0.955 | 0.0004 |
| Our DFT code | r2scan+rvv10 (spin) | 500 | Sr4V4Po12 | 34.199 | 61 | −228716.35223 | −0.968 | 0.0019 |
| Our DFT code | r2scan+rvv10 (spin) | 500 | Sr4V4Po12 | 34.145 | 61 | −228716.39183 | −0.809 | 0.0016 |
| Our DFT code | r2scan+rvv10 (spin) | 500 | Sr4V4Po12 | 34.206 | 61 | −228716.43352 | −0.825 | 0.0007 |
| Our DFT code | r2scan+rvv10 (spin) | 500 | Sr4V4Po12 | 34.180 | 61 | −228716.48321 | −0.827 | 0.0008 |
| Our DFT code | r2scan+rvv10 (spin) | 500 | Sr4V4Po12 | 34.130 | 61 | −228716.51565 | −0.890 | 0.0027 |
| Our DFT code | r2scan+rvv10 (spin) | 500 | Sr4V4Po12 | 34.151 | 61 | −228716.52056 | −0.943 | 0.0009 |
| Our DFT code | r2scan+rvv10 (spin) | 500 | Sr4V4Po12 | 34.150 | 61 | −228716.52064 | −0.943 | 0.0011 |
| Our DFT code | r2scan+rvv10 (spin) | 500 | Sr4V4Po12 | 34.012 | 61 | −228717.23829 | −0.792 | 0.0003 |
| Our DFT code | r2scan+rvv10 (spin) | 500 | Sr4V4Po12 | 34.012 | 61 | −228717.24140 | −0.757 | 0.0021 |
| Our DFT code | r2scan+rvv10 (spin) | 500 | Sr4V4Po12 | 34.023 | 61 | −228717.24067 | −0.776 | 0.0018 |
| Our DFT code | r2scan+rvv10 (spin) | 500 | Sr4V4Po12 | 34.338 | 61 | −228716.79774 | −0.945 | 0.0016 |
| Our DFT code | r2scan+rvv10 (spin) | 500 | Sr4V4Po12 | 34.434 | 61 | −228716.79885 | −1.021 | 0.0011 |
| Our DFT code | r2scan+rvv10 (spin) | 500 | Sr4V4Po12 | 34.361 | 61 | −228716.91683 | −0.990 | 0.0012 |
| Our DFT code | r2scan+rvv10 (spin) | 500 | Sr4V4Po12 | 34.367 | 61 | −228716.91691 | −0.990 | 0.0010 |
| Our DFT code | r2scan+rvv10 (spin) | 500 | Sr4V4Po12 | 34.406 | 61 | −228716.68018 | −0.997 | 0.0030 |
| Our DFT code | r2scan+rvv10 (spin) | 500 | Sr4V4Po12 | 34.436 | 61 | −228716.67967 | −1.032 | 0.0080 |
